# Charges and bonding: RbXeF3, polymorph S3

Calculated with VASP (r²SCAN+rVV10, r²SCAN and HSE06).

The nominal charges in RbXeF3 are Rb +1, Xe +2 and F -1.

Charges and bonding of RbXeF3 in polymorph S3
Structure: S3 (C2/m), 20 atoms
Method: Bader basins of the density in r²SCAN with rVV10, by critic2

Bader charges (e) and basin volumes (Å³), as each element's mean (± is the change with lighter settings and to HSE06, and at least 0.01)
Rb: +0.88 ± 0.01, nominal charge +1, volume 26.2
Xe: +1.23 ± 0.04, nominal charge +2, volume 30.7
F: -0.71 ± 0.02, nominal charge -1, volume 16.4, sites from -0.88 to -0.62
Nominal charges are assumed with the formula, for every polymorph alike, and need not be this structure's oxidation states

Hirshfeld charges (e), as each element's mean
Rb +0.30, Xe +0.58, F -0.29

Least density on the line between neighbours (e/Å³), as a mean, with their mean distance and the ELF there
Xe–F: 0.82 at 2.02 Å, ELF 0.50
Rb–F: 0.11 at 2.84 Å, ELF 0.03
Rb–Xe: 0.03 at 4.00 Å, ELF 0.01
Rb–Rb: 0.02 at 3.89 Å, ELF 0.01

Range of the smooth density's electrostatic energy at the nuclei, among each element's sites (eV; not core levels: no exchange, correlation or one-centre terms)
Rb 0.12, Xe 0.05, F 4.25

Wall time and hardware
Rough PBE steps, only to start the orbitals (for the charges; the 2 starts that it took to settle the electrons), in VASP at 600 eV, 20 atoms of S3 (C2/m), 18 k-points, 94 bands: 175 s on 16 CPU cores (AMD EPYC)
r²SCAN+rVV10, self-consistent (for the charges; the 2 passes that it took to settle the electrons), in VASP at 600 eV, 20 atoms of S3 (C2/m), 18 k-points, 94 bands: 824 s on 16 CPU cores (AMD EPYC)
r²SCAN+rVV10, ELF of converged orbitals (for the charges), in VASP at 600 eV, 20 atoms of S3 (C2/m), 18 k-points, 96 bands: 7 s on 16 CPU cores (AMD EPYC)
Rough PBE steps, only to start the orbitals (for the charges' error bars), in VASP at 500 eV, 20 atoms of S3 (C2/m), 4 k-points, 96 bands: 18 s on 60 CPU cores (Intel(R) Xeon(R) Processor)
r²SCAN, self-consistent (for the charges' error bars), in VASP at 500 eV, 20 atoms of S3 (C2/m), 4 k-points, 96 bands: 78 s on 60 CPU cores (Intel(R) Xeon(R) Processor)
HSE06, self-consistent from converged r²SCAN orbitals (for the charges' error bars), in VASP at 500 eV, 20 atoms of S3 (C2/m), 4 k-points, 90 bands: 247 s on 60 CPU cores (Intel(R) Xeon(R) Processor)
Bader basins in critic2, 20 atoms of S3 (C2/m), grid 60×120×200: 4.3 s with 16 CPU threads (AMD EPYC)
Hirshfeld charges in critic2, 20 atoms of S3 (C2/m), grid 60×120×200: 11.3 s with 16 CPU threads (AMD EPYC)
